# Self-consistent phonons for F1-1: Hf8GaMo4

Its self-consistent runs, the preliminary ones and those for corrections included. Energies and band edges depend on the cutoff and k-points, and different programs and functionals share no zero
| Program | Functional | Cutoff (eV) | Cell | Å³/atom | k-points | Energy (eV) | Pressure (GPa) | Largest force (eV/Å) |
| --- | --- | --- | --- | --- | --- | --- | --- | --- |
| Our DFT code | r2scan+rvv10 | 500 | Hf16Mo8Ga2 | 19.594 | 7 | −298995.21341 | 0.154 | 0.0738 |
| Our DFT code | r2scan+rvv10 | 500 | Hf16Mo8Ga2 | 19.609 | 24 | −298995.20576 | 0.000 | 0.0098 |
| Our DFT code | r2scan+rvv10 | 500 | Hf16Mo8Ga2 | 19.609 | 39 | −298995.20761 | −0.007 | 0.0117 |
| Our DFT code | r2scan+rvv10 | 500 | Hf16Mo8Ga2 | 19.609 | 32 | −298995.20501 | 0.006 | 0.0346 |
| Our DFT code | r2scan+rvv10 | 500 | Hf32Mo16Ga4 | 19.983 | 16 | −597982.78491 | −0.536 | 3.3363 |
| Our DFT code | r2scan+rvv10 | 500 | Hf32Mo16Ga4 | 19.983 | 16 | −597984.14781 | −0.351 | 2.9574 |
| Our DFT code | r2scan+rvv10 | 500 | Hf32Mo16Ga4 | 19.983 | 16 | −597984.06630 | −1.049 | 2.7097 |
| Our DFT code | r2scan+rvv10 | 500 | Hf32Mo16Ga4 | 19.983 | 16 | −597983.52724 | −0.654 | 4.4834 |
| Our DFT code | r2scan+rvv10 | 500 | Hf32Mo16Ga4 | 19.983 | 16 | −597983.29240 | −0.892 | 3.5947 |
| Our DFT code | r2scan+rvv10 | 500 | Hf32Mo16Ga4 | 19.983 | 16 | −597983.19849 | −0.935 | 3.0996 |
| Our DFT code | r2scan+rvv10 | 500 | Hf32Mo16Ga4 | 19.983 | 16 | −597983.63581 | −0.635 | 2.9490 |
| Our DFT code | r2scan+rvv10 | 500 | Hf32Mo16Ga4 | 19.983 | 16 | −597984.38384 | −1.266 | 2.8057 |
| Our DFT code | r2scan+rvv10 | 500 | Hf32Mo16Ga4 | 19.983 | 16 | −597984.74339 | −0.587 | 3.3842 |
| Our DFT code | r2scan+rvv10 | 500 | Hf32Mo16Ga4 | 19.983 | 16 | −597984.57688 | −1.721 | 2.4237 |
| Our DFT code | r2scan+rvv10 | 500 | Hf32Mo16Ga4 | 19.983 | 16 | −597982.92218 | −1.275 | 2.8753 |
| Our DFT code | r2scan+rvv10 | 500 | Hf32Mo16Ga4 | 19.983 | 16 | −597984.05704 | −0.767 | 2.7374 |
| Our DFT code | r2scan+rvv10 | 500 | Hf32Mo16Ga4 | 19.983 | 16 | −597983.28507 | −0.908 | 3.6314 |
| Our DFT code | r2scan+rvv10 | 500 | Hf32Mo16Ga4 | 19.983 | 16 | −597984.00325 | −1.255 | 2.9449 |

Further known sources of error: a numerical error that none of the above covers.
